# The study of a defect in HSE06 for S2: CaAlSClO

Its self-consistent runs, the preliminary ones and those for corrections included. Energies and band edges depend on the cutoff and k-points, and different programs and functionals share no zero. A gap that is reported also takes in k-points off these meshes
| Program | Functional | Cutoff (eV) | Cell | Å³/atom | k-points | Energy (eV) | Band edges on its mesh (eV) | Pressure (GPa) | Largest force (eV/Å) |
| --- | --- | --- | --- | --- | --- | --- | --- | --- | --- |
| Our DFT code | r2scan+rvv10 | 500 | Ca12Al12O12S12Cl12 | 20.964 | 7 | −59130.44372 | 4.2506 7.7916 | 0.096 | 0.0579 |
| Our DFT code | r2scan+rvv10 | 500 | Ca12Al12O12S12Cl12 | 20.983 | 7 | −59130.44545 | 4.2459 7.7787 | −0.001 | 0.0096 |
| Our DFT code | r2scan+rvv10 | 500 | Ca12Al12O12S12Cl12 | 20.983 | 19 | −59130.44678 | 4.2373 7.7787 | −0.002 | 0.0096 |
| Our DFT code | r2scan (the frozen core as stored) | 500 | Ca12Al12O12S12Cl12 | 20.983 | 7 | −59162.44523 | 4.2551 7.8439 | 0.517 | 0.0535 |
| Our DFT code | r2scan (the frozen core as stored) | 500 | Ca12Al12O12S12Cl12 | 20.983 | 19 | −59162.44647 | 4.2469 7.8439 | 0.517 | 0.0535 |
| Our DFT code | r2scan (the frozen core as stored) | 500 | Ca12Al12O12S12Cl12 | 20.983 | 19 | −59162.44647 | 4.2469 7.8439 |  |  |
| Our DFT code | hse06 (the frozen core as stored) | 500 | Ca12Al12O12S12Cl12 | 20.983 | 3 | −58978.84908 | 3.8083 7.9769 |  |  |
| Our DFT code | r2scan (the frozen core as stored) | 500 | Ca12Al12O12S12Cl12 | 20.983 | 10 | −59162.44644 | 4.2550 7.8439 | 0.517 | 0.0535 |
| VASP | r2scan | 420 | Ca12Al12O12S12Cl12 | 20.983 | 10 | −559.68168 |  | 0.163 | 0.0755 |
| VASP | r2scan+rvv10 | 420 | Ca12Al12O12S12Cl12 | 20.983 | 10 | −548.68193 |  | −0.448 | 0.0580 |
| Our DFT code | r2scan | 500 | Ca12Al12O12S12Cl12 | 20.983 | 7 | −59162.47440 | 4.2607 7.8544 | 0.638 | 0.0295 |
| Our DFT code | r2scan | 500 | Ca12Al12O12S12Cl12 | 20.983 | 19 | −59162.47564 | 4.2525 7.8544 | 0.637 | 0.0295 |
| Our DFT code | r2scan | 500 | Ca12Al12O12S12Cl12 | 20.983 | 7 | −59162.47440 | 4.2607 7.8544 |  |  |
| VASP | r2scan+rvv10 | 420 | Ca12Al12O12S12Cl12 | 20.983 | 10 | −548.68193 |  | −0.448 | 0.0585 |

Its other runs
| Program | Run | Functional | Cutoff or basis | Atoms | k-mesh | Charge | Energy (eV) | Levels round the gap (eV) |
| --- | --- | --- | --- | --- | --- | --- | --- | --- |
| VASP | supercell | pbesol | 300 eV | 120 | one point |  | −702.78741 | 2.550 2.573 5.771 6.117 |
| VASP | supercell | pbesol | 300 eV | 120 | one point | +1 | −704.71497 | 2.594 2.626 5.727 6.095 |
| VASP | supercell | pbesol | 300 eV | 120 | one point | +1 | −704.80419 | 2.554 2.604 5.734 6.120 |
| VASP | supercell | pbesol | 300 eV | 120 | one point | +1 | −704.91227 | 2.565 2.609 5.706 6.061 |
| VASP | supercell | pbesol | 300 eV | 120 | one point | -1 | −693.52445 | 2.627 5.680 6.038 6.121 |
| VASP | supercell | pbesol | 300 eV | 120 | one point | -1 | −695.41650 | 2.517 3.465 5.807 6.010 |
| VASP | supercell | pbesol | 300 eV | 120 | one point | -1 | −694.28524 | 2.574 4.337 5.821 6.086 |
| VASP | supercell | pbesol | 300 eV | 120 | one point | -1 | −693.52325 | 2.622 5.675 6.040 6.120 |
| VASP | supercell | pbesol | 300 eV | 120 | one point | +1 | −704.91243 | 2.565 2.596 5.710 6.066 |
| VASP | supercell | pbesol | 300 eV | 120 | one point |  | −699.22537 | 2.614 5.673 6.041 6.121; 2.579 2.618 5.724 6.063 |
| VASP | supercell | pbesol | 300 eV | 120 | one point |  | −699.14925 | 2.554 2.866 5.772 5.888; 2.499 2.555 4.233 5.822 |
| VASP | supercell | pbesol | 300 eV | 120 | one point |  | −699.22262 | 2.613 5.674 6.050 6.126; 2.583 2.617 5.725 6.072 |
| VASP | supercell | r2scan+rvv10 | 420 eV | 120 | one point |  | −1097.34693 | 2.282 2.302 6.106 6.298 |
| VASP | supercell | r2scan+rvv10 | 420 eV | 120 | one point | +1 | −1099.80296 | 2.301 2.357 6.022 6.241 |
| VASP | supercell | r2scan+rvv10 | 420 eV | 120 | one point | -1 | −1090.30431 | 2.247 3.315 6.111 6.235 |
| VASP | supercell | r2scan+rvv10 | 420 eV | 120 | one point |  | −1094.06315 | 2.290 2.465 6.005 6.156; 2.223 2.291 4.455 6.148 |
| VASP | supercell distorted for a carrier | pbesol | 300 eV | 120 | one point | +1 | −703.39059 | 2.621 2.673 3.605 5.698 |
| VASP | supercell distorted for a carrier | r2scan+rvv10 | 420 eV | 120 | one point | +1 | −1098.00254 | 2.362 2.432 3.583 5.875 |
| VASP | supercell | pbesol | 300 eV | 120 | one point | +1 | −704.91225 | 2.563 2.603 5.701 6.062 |
| VASP | supercell | pbesol | 300 eV | 120 | one point |  | −702.78434 | 2.542 2.553 5.772 6.114 |
| VASP | supercell | hse06 | 420 eV | 120 | one point | +1 | −792.63645 | 1.869 1.925 6.246 6.620 |
| VASP | supercell | hse06 | 420 eV | 120 | one point |  | −790.82161 | 1.854 1.868 6.323 6.679 |
| VASP | supercell | hse06 | 420 eV | 120 | one point |  | −786.82690 | 1.848 2.133 6.277 6.397; 1.786 1.849 4.607 6.374 |
| VASP | supercell | hse06 | 420 eV | 120 | one point | -1 | −783.12269 | 1.817 2.987 6.346 6.532 |
| VASP | supercell | hse06 | 420 eV | 120 | one point |  | −786.96824 | 1.873 4.078 6.396 6.651; 1.857 1.873 6.074 6.513 |
